# A shear to the peak of the stress for F1-1: Ba12Mg7Be2As6Cl24

Its self-consistent runs, the preliminary ones and those for corrections included. Energies and band edges depend on the cutoff and k-points, and different programs and functionals share no zero. A gap that is reported also takes in k-points off these meshes
| Program | Functional | Cutoff (eV) | Cell | Å³/atom | k-points | Energy (eV) | Band edges on its mesh (eV) | Pressure (GPa) | Largest force (eV/Å) |
| --- | --- | --- | --- | --- | --- | --- | --- | --- | --- |
| Our DFT code | r2scan+rvv10 | 500 | Ba12Mg7Be2As6Cl24 | 28.422 | 6 | −140497.12495 | 5.6303 7.7082 | 0.000 | 0.0018 |
| Our DFT code | r2scan+rvv10 | 500 | Ba12Mg7Be2As6Cl24 | 28.422 | 18 | −140497.12853 | 5.6301 7.7079 | 0.001 | 0.0043 |
| Our DFT code | r2scan+rvv10 | 500 | Ba12Mg7Be2As6Cl24 | 28.422 | 7 | −140497.11984 | 5.6220 7.7598 | −0.014 | 0.0013 |
| Our DFT code | r2scan+rvv10 | 500 | Ba12Mg7Be2As6Cl24 | 28.707 | 7 | −140497.08673 | 5.5057 7.6893 | −0.349 | 0.0016 |
| Our DFT code | r2scan+rvv10 | 500 | Ba12Mg7Be2As6Cl24 | 28.707 | 7 | −140497.09753 | 5.5447 7.6770 | −0.301 | 0.0010 |
| Our DFT code | r2scan+rvv10 | 500 | Ba12Mg7Be2As6Cl24 | 28.707 | 7 | −140497.09963 | 5.5532 7.6974 | −0.285 | 0.0018 |
| Our DFT code | r2scan+rvv10 | 500 | Ba12Mg7Be2As6Cl24 | 28.422 | 7 | −140497.11303 | 5.6389 7.7446 | −0.019 | 0.0011 |
| Our DFT code | r2scan+rvv10 | 500 | Ba12Mg7Be2As6Cl24 | 28.422 | 7 | −140497.11363 | 5.6176 7.7694 | −0.018 | 0.0005 |
| Our DFT code | r2scan+rvv10 | 500 | Ba12Mg7Be2As6Cl24 | 28.415 | 7 | −140497.12011 | 5.6278 7.7602 | 0.000 | 0.0008 |
| Our DFT code | r2scan+rvv10 | 500 | Ba12Mg7Be2As6Cl24 | 28.391 | 7 | −140497.00423 | 5.6390 7.7694 | 0.027 | 0.0017 |
| Our DFT code | r2scan+rvv10 | 500 | Ba12Mg7Be2As6Cl24 | 28.419 | 7 | −140497.00473 | 5.6360 7.7628 | −0.000 | 0.0010 |
| Our DFT code | r2scan+rvv10 | 500 | Ba12Mg7Be2As6Cl24 | 28.425 | 7 | −140496.68311 | 5.6956 7.8002 | 0.061 | 0.0012 |
| Our DFT code | r2scan+rvv10 | 500 | Ba12Mg7Be2As6Cl24 | 28.490 | 7 | −140496.69078 | 5.6831 7.7770 | −0.005 | 0.0007 |
| Our DFT code | r2scan+rvv10 | 500 | Ba12Mg7Be2As6Cl24 | 28.485 | 7 | −140496.69076 | 5.6852 7.7785 | 0.000 | 0.0015 |
| Our DFT code | r2scan+rvv10 | 500 | Ba12Mg7Be2As6Cl24 | 28.550 | 7 | −140496.52900 | 5.6512 7.7839 | 0.202 | 0.0020 |
| Our DFT code | r2scan+rvv10 | 500 | Ba12Mg7Be2As6Cl24 | 28.748 | 7 | −140496.57846 | 5.5567 7.7502 | −0.003 | 0.0006 |
| Our DFT code | r2scan+rvv10 | 500 | Ba12Mg7Be2As6Cl24 | 28.752 | 7 | −140496.57995 | 5.5493 7.7466 | −0.001 | 0.0011 |
| Our DFT code | r2scan+rvv10 | 500 | Ba12Mg7Be2As6Cl24 | 28.751 | 7 | −140496.57988 | 5.5501 7.7460 | 0.000 | 0.0017 |
| Our DFT code | r2scan+rvv10 | 500 | Ba12Mg7Be2As6Cl24 | 28.453 | 7 | −140496.86432 | 5.6554 7.7690 | −0.017 | 0.0005 |
| Our DFT code | r2scan+rvv10 | 500 | Ba12Mg7Be2As6Cl24 | 28.435 | 7 | −140496.86437 | 5.6590 7.7736 | 0.001 | 0.0007 |
| Our DFT code | r2scan+rvv10 | 500 | Ba12Mg7Be2As6Cl24 | 28.518 | 7 | −140496.49472 | 5.7246 7.7989 | 0.100 | 0.0010 |
| Our DFT code | r2scan+rvv10 | 500 | Ba12Mg7Be2As6Cl24 | 28.613 | 7 | −140496.49977 | 5.6997 7.7761 | 0.009 | 0.0009 |
| Our DFT code | r2scan+rvv10 | 500 | Ba12Mg7Be2As6Cl24 | 28.623 | 7 | −140496.50019 | 5.6951 7.7743 | 0.001 | 0.0009 |
| Our DFT code | r2scan+rvv10 | 500 | Ba12Mg7Be2As6Cl24 | 28.460 | 7 | −140496.78155 | 5.6718 7.7764 | −0.007 | 0.0008 |
| Our DFT code | r2scan+rvv10 | 500 | Ba12Mg7Be2As6Cl24 | 28.454 | 7 | −140496.78152 | 5.6739 7.7786 | 0.002 | 0.0023 |
| Our DFT code | r2scan+rvv10 | 500 | Ba12Mg7Be2As6Cl24 | 28.554 | 7 | −140496.59414 | 5.6901 7.7716 | −0.017 | 0.0013 |
| Our DFT code | r2scan+rvv10 | 500 | Ba12Mg7Be2As6Cl24 | 28.539 | 7 | −140496.59392 | 5.6944 7.7754 | −0.002 | 0.0010 |
